# A pull to the peak of the stress for S1: HgXe2F6

Its self-consistent runs, the preliminary ones and those for corrections included. Energies and band edges depend on the cutoff and k-points, and different programs and functionals share no zero. A gap that is reported also takes in k-points off these meshes
| Program | Functional | Cutoff (eV) | Cell | Å³/atom | k-points | Energy (eV) | Band edges on its mesh (eV) | Pressure (GPa) | Largest force (eV/Å) |
| --- | --- | --- | --- | --- | --- | --- | --- | --- | --- |
| Our DFT code | r2scan+rvv10 | 500 | Hg6Xe12F36 | 18.033 | 12 | −176971.44848 | 3.2210 4.9216 | −0.000 | 0.0007 |
| Our DFT code | r2scan+rvv10 | 500 | Hg6Xe12F36 | 18.033 | 27 | −176971.44842 | 3.2298 4.9216 | −0.000 | 0.0007 |
| Our DFT code | r2scan+rvv10 | 500 | Hg6Xe12F36 | 18.111 | 15 | −176971.44086 | 3.1669 4.8750 | −0.067 | 0.0009 |
| Our DFT code | r2scan+rvv10 | 500 | Hg6Xe12F36 | 18.312 | 15 | −176971.43243 | 3.0685 4.8813 | −0.247 | 0.0022 |
| Our DFT code | r2scan+rvv10 | 500 | Hg6Xe12F36 | 18.272 | 15 | −176971.42780 | 3.0739 4.8076 | −0.326 | 0.0008 |
| Our DFT code | r2scan+rvv10 | 500 | Hg6Xe12F36 | 18.110 | 15 | −176971.43282 | 3.1697 4.8754 | −0.059 | 0.0009 |
| Our DFT code | r2scan+rvv10 | 500 | Hg6Xe12F36 | 18.097 | 15 | −176971.44143 | 3.1703 4.8568 | −0.079 | 0.0008 |
| Our DFT code | r2scan+rvv10 | 500 | Hg6Xe12F36 | 18.276 | 15 | −176971.35027 | 3.0327 4.6820 | −0.249 | 0.0006 |
| Our DFT code | r2scan+rvv10 | 500 | Hg6Xe12F36 | 18.287 | 15 | −176971.35031 | 3.0290 4.6878 | −0.250 | 0.0012 |
| Our DFT code | r2scan+rvv10 | 500 | Hg6Xe12F36 | 18.514 | 15 | −176971.11221 | 2.8872 4.4725 | −0.379 | 0.0017 |
| Our DFT code | r2scan+rvv10 | 500 | Hg6Xe12F36 | 18.593 | 15 | −176971.11360 | 2.8787 4.5135 | −0.394 | 0.0009 |
| Our DFT code | r2scan+rvv10 | 500 | Hg6Xe12F36 | 18.643 | 15 | −176971.11378 | 2.8650 4.5302 | −0.413 | 0.0005 |
| Our DFT code | r2scan+rvv10 | 500 | Hg6Xe12F36 | 18.624 | 15 | −176971.11381 | 2.8712 4.5248 | −0.405 | 0.0015 |
| Our DFT code | r2scan+rvv10 | 500 | Hg6Xe12F36 | 18.937 | 15 | −176970.80117 | 2.7813 4.3946 | −0.427 | 0.0005 |
| Our DFT code | r2scan+rvv10 | 500 | Hg6Xe12F36 | 19.084 | 15 | −176970.80277 | 2.7214 4.4117 | −0.509 | 0.0011 |
| Our DFT code | r2scan+rvv10 | 500 | Hg6Xe12F36 | 19.037 | 15 | −176970.80330 | 2.7420 4.4077 | −0.482 | 0.0013 |
| Our DFT code | r2scan+rvv10 | 500 | Hg6Xe12F36 | 19.433 | 15 | −176970.45836 | 2.6084 4.2676 | −0.524 | 0.0002 |
| Our DFT code | r2scan+rvv10 | 500 | Hg6Xe12F36 | 19.811 | 15 | −176970.09374 | 2.4821 4.1199 | −0.546 | 0.0012 |
| Our DFT code | r2scan+rvv10 | 500 | Hg6Xe12F36 | 19.862 | 15 | −176970.09473 | 2.4596 4.1255 | −0.567 | 0.0004 |
| Our DFT code | r2scan+rvv10 | 500 | Hg6Xe12F36 | 19.853 | 15 | −176970.09472 | 2.4652 4.1297 | −0.558 | 0.0009 |
| Our DFT code | r2scan+rvv10 | 500 | Hg6Xe12F36 | 20.258 | 15 | −176969.72070 | 2.3306 3.9886 | −0.572 | 0.0013 |
| Our DFT code | r2scan+rvv10 | 500 | Hg6Xe12F36 | 20.271 | 15 | −176969.72100 | 2.3269 3.9964 | −0.569 | 0.0002 |
| Our DFT code | r2scan+rvv10 | 500 | Hg6Xe12F36 | 20.675 | 15 | −176969.34667 | 2.1885 3.8572 | −0.547 | 0.0003 |
| Our DFT code | r2scan+rvv10 | 500 | Hg6Xe12F36 | 20.731 | 15 | −176969.36171 | 1.8923 3.6756 | −0.509 | 0.0006 |
| Our DFT code | r2scan+rvv10 | 500 | Hg6Xe12F36 | 21.054 | 15 | −176969.38733 | 1.6487 3.6005 | −0.501 | 0.0007 |
| Our DFT code | r2scan+rvv10 | 500 | Hg6Xe12F36 | 20.865 | 15 | −176969.39463 | 1.7484 3.6581 | −0.367 | 0.0006 |
| Our DFT code | r2scan+rvv10 | 500 | Hg6Xe12F36 | 20.826 | 15 | −176969.39485 | 1.7697 3.6704 | −0.337 | 0.0013 |
| Our DFT code | r2scan+rvv10 | 500 | Hg6Xe12F36 | 20.064 | 15 | −176969.90866 | 2.3946 4.0626 | −0.566 | 0.0005 |
| Our DFT code | r2scan+rvv10 | 500 | Hg6Xe12F36 | 20.475 | 15 | −176969.53302 | 2.2600 3.9290 | −0.564 | 0.0005 |
| Our DFT code | r2scan+rvv10 | 500 | Hg6Xe12F36 | 20.495 | 15 | −176969.53323 | 2.2517 3.9314 | −0.570 | 0.0010 |
| Our DFT code | r2scan+rvv10 | 500 | Hg6Xe12F36 | 20.383 | 15 | −176969.62699 | 2.2892 3.9644 | −0.570 | 0.0004 |
| Our DFT code | r2scan+rvv10 | 500 | Hg6Xe12F36 | 20.605 | 15 | −176969.44005 | 2.2128 3.8974 | −0.564 | 0.0006 |
